# The study of a defect in HSE06 for S1: Dy5Al2N3F12

Its self-consistent runs, the preliminary ones and those for corrections included. Energies and band edges depend on the cutoff and k-points, and different programs and functionals share no zero. A gap that is reported also takes in k-points off these meshes
| Program | Functional | Cutoff (eV) | Cell | Å³/atom | k-points | Energy (eV) | Band edges on its mesh (eV) | Pressure (GPa) | Largest force (eV/Å) |
| --- | --- | --- | --- | --- | --- | --- | --- | --- | --- |
| VASP | r2scan (4f in the core) | 600 | Dy10Al4N6F24 | 13.227 | 13 | −636.02704 |  | 1.111 | 0.0651 |
| VASP | r2scan (4f in the core) | 600 | Dy10Al4N6F24 | 13.227 | 43 | −636.02707 |  | 1.110 | 0.0651 |
| VASP | r2scan (4f in the core) | 600 | Dy10Al4N6F24 | 13.227 | 43 | −636.02706 |  | 1.121 | 0.0666 |
| Our DFT code | hse06 (4f in the core) | 500 | Dy10Al4N6F24 | 13.227 | 6 | −85227.04589 | 7.0822 12.3068 |  |  |
| VASP | r2scan (4f in the core) | 600 | Dy10Al4N6F24 | 13.227 | 22 | −636.02714 |  | 1.110 | 0.0651 |
| VASP | r2scan (4f in the core) | 420 | Dy10Al4N6F24 | 13.227 | 22 | −636.28571 |  | −3.772 | 0.0513 |
| VASP | r2scan+rvv10 (4f in the core) | 420 | Dy10Al4N6F24 | 13.227 | 22 | −626.85145 |  | −4.852 | 0.0507 |
| VASP | hse06 (4f in the core) | 420 | Dy10Al4N6F24 | 13.227 | 2 | −359.86032 |  |  |  |
| Our DFT code | hse06 (4f in the core) | 500 | Dy10Al4N6F24 | 13.227 | 2 | −85226.96401 | 7.0845 12.3140 |  |  |
| Our DFT code | pbesol (4f in the core) | 500 | Dy10Al4N6F24 | 13.227 | 13 | −102484.11970 | 7.5851 11.2711 | 0.004 | 0.2492 |
| Our DFT code | pbesol (4f in the core) | 500 | Dy10Al4N6F24 | 13.227 | 43 | −102484.11965 | 7.5851 11.2711 | 0.004 | 0.2492 |
| Our DFT code | pbesol (4f in the core) | 500 | Dy10Al4N6F24 | 13.227 | 43 | −102484.11965 | 7.5851 11.2711 |  |  |
| Our DFT code | pbesol (4f in the core) | 500 | Dy10Al4N6F24 | 13.227 | 13 | −102484.11970 | 7.5850 11.2711 |  |  |

Its other runs
| Program | Run | Functional | Cutoff or basis | Atoms | k-mesh | Charge | Energy (eV) | Levels round the gap (eV) |
| --- | --- | --- | --- | --- | --- | --- | --- | --- |
| VASP | supercell | pbesol | 420 eV | 88 | one point |  | −624.53704 | 2.257 2.365 6.475 6.779 |
| VASP | supercell | pbesol | 420 eV | 88 | one point | +1 | −628.27900 | 2.196 2.301 6.367 6.706 |
| VASP | supercell | pbesol | 420 eV | 88 | one point | +1 | −628.51277 | 2.198 2.326 6.422 6.739 |
| VASP | supercell | pbesol | 420 eV | 88 | one point | +1 | −628.38227 | 2.251 2.363 6.388 6.604 |
| VASP | supercell | pbesol | 420 eV | 88 | one point | -1 | −616.27436 | 2.314 5.795 6.529 6.667 |
| VASP | supercell | pbesol | 420 eV | 88 | one point | -1 | −617.30455 | 2.344 3.690 6.155 6.601 |
| VASP | supercell | pbesol | 420 eV | 88 | one point | -1 | −616.70821 | 2.468 4.392 6.399 6.570 |
| VASP | supercell | pbesol | 420 eV | 88 | one point | -1 | −617.54349 | 2.314 4.200 6.518 6.664 |
| VASP | supercell | pbesol | 420 eV | 88 | one point | -1 | −617.35975 | 2.288 4.096 6.502 6.651 |
| VASP | supercell | pbesol | 420 eV | 88 | one point | +1 | −628.51114 | 2.198 2.321 6.422 6.732 |
| VASP | supercell | pbesol | 420 eV | 88 | one point |  | −622.44889 | 2.279 5.599 6.530 6.717; 2.142 2.282 6.378 6.739 |
| VASP | supercell | pbesol | 420 eV | 88 | one point |  | −622.12630 | 2.317 4.048 6.541 6.702; 2.190 2.337 5.169 6.589 |
| VASP | supercell | pbesol | 420 eV | 88 | one point |  | −622.45305 | 2.284 5.580 6.535 6.711; 2.150 2.287 6.377 6.737 |
| VASP | supercell | r2scan+rvv10 | 420 eV | 88 | one point |  | −1253.67779 | 2.136 2.246 6.797 7.077 |
| VASP | supercell | r2scan+rvv10 | 420 eV | 88 | one point | +1 | −1257.98909 | 2.071 2.201 6.754 7.038 |
| VASP | supercell | r2scan+rvv10 | 420 eV | 88 | one point | -1 | −1246.76783 | 2.173 4.208 6.827 6.952 |
| VASP | supercell | r2scan+rvv10 | 420 eV | 88 | one point |  | −1251.97903 | 2.178 5.234 6.872 7.026; 2.037 2.181 6.688 6.991 |
| VASP | supercell distorted for a carrier | pbesol | 420 eV | 88 | one point | +1 | −627.26288 | 2.161 2.240 4.642 6.024 |
| VASP | supercell distorted for a carrier | pbesol | 420 eV | 88 | one point | +1 | −627.33555 | 2.262 2.405 4.563 5.769 |
| VASP | supercell distorted for a carrier | r2scan+rvv10 | 420 eV | 88 | one point | +1 | −1256.80087 | 2.144 2.292 4.561 5.978 |
| VASP | supercell distorted for a carrier | r2scan+rvv10 | 420 eV | 88 | one point | +1 | −1256.78919 | 2.029 2.120 4.940 6.230 |
| VASP | supercell | pbesol | 420 eV | 88 | one point | +1 | −628.51174 | 2.195 2.319 6.416 6.714 |
| VASP | supercell | pbesol | 420 eV | 88 | one point | +1 | −628.50596 | 2.203 2.328 6.425 6.756 |
| VASP | supercell | pbesol | 420 eV | 88 | one point |  | −624.53321 | 2.267 2.375 6.480 6.775 |
| VASP | supercell | hse06 | 420 eV | 88 | one point | +1 | −724.14424 | 1.465 1.604 7.094 7.359 |
| VASP | supercell | hse06 | 420 eV | 88 | one point |  | −719.84101 | 1.546 1.657 7.147 7.412 |
| VASP | supercell | hse06 | 420 eV | 88 | one point |  | −717.93219 | 1.587 4.998 7.204 7.353; 1.438 1.590 7.003 7.333 |
| VASP | supercell | hse06 | 420 eV | 88 | one point | -1 | −712.79588 | 1.581 3.893 7.151 7.263 |
| VASP | supercell | hse06 | 420 eV | 88 | one point |  | −717.93526 | 1.566 5.105 7.184 7.355; 1.422 1.569 7.040 7.348 |
